# A search for the first reaction for S5: MgAlAt5

Its self-consistent runs, the preliminary ones and those for corrections included. Energies and band edges depend on the cutoff and k-points, and different programs and functionals share no zero
| Program | Functional | Cutoff (eV) | Cell | Å³/atom | k-points | Energy (eV) | Pressure (GPa) | Largest force (eV/Å) |
| --- | --- | --- | --- | --- | --- | --- | --- | --- |
| VASP | r2scan+rvv10 (spin) | 500 | Mg1At2 | 39.475 | 12 | −125.32562 |  | 0.1797 |
| VASP | r2scan+rvv10 | 600 | Mg1At2 | 37.352 | 7 | −125.35246 | 0.014 | 0.0032 |
| VASP | r2scan+rvv10 | 600 | Mg1At2 | 37.352 | 31 | −125.35911 | −0.009 | 0.0014 |
| VASP | r2scan+rvv10 (spin) | 500 | Mg2Al4At16 | 46.344 | 4 | −995.69865 |  | 0.2556 |
| VASP | r2scan+rvv10 | 600 | Mg2Al4At16 | 42.447 | 3 | −995.94344 | −0.004 | 0.0314 |
| VASP | r2scan+rvv10 | 600 | Mg2Al4At16 | 42.228 | 3 | −995.88819 | 0.046 | 0.0269 |
| VASP | r2scan+rvv10 | 600 | Mg2Al4At16 | 42.228 | 9 | −996.05819 | 0.062 | 0.0402 |
| VASP | r2scan+rvv10 (spin) | 500 | Mg1At2 | 39.532 | 8 | −125.32831 |  | 0.1940 |
| VASP | r2scan+rvv10 | 600 | Mg1At2 | 38.584 | 8 | −125.30345 | 0.011 | 0.0401 |
| VASP | r2scan+rvv10 | 600 | Mg1At2 | 38.584 | 28 | −125.35005 | −0.210 | 0.0648 |
| VASP | r2scan+rvv10 | 600 | O1H2 | 650.000 | 1 | −15.06425 | −0.002 | 0.0013 |
| VASP | r2scan+rvv10 | 600 | O1H2 | 650.000 | 1 | −15.06427 | −0.002 | 0.0012 |
| VASP | r2scan+rvv10 (spin) | 500 | H24O12 | 7.553 | 6 | −189.25167 |  | 0.1471 |
| VASP | r2scan+rvv10 | 600 | H24O12 | 7.623 | 6 | −189.36414 | 0.038 | 0.0126 |
| VASP | r2scan+rvv10 | 600 | H24O12 | 7.623 | 16 | −189.36403 | −0.232 | 0.0126 |
| VASP | r2scan+rvv10 (spin) | 500 | H24O12 | 7.799 | 6 | −189.14530 |  | 0.1302 |
| VASP | r2scan+rvv10 | 600 | H24O12 | 7.701 | 6 | −189.29033 | 0.054 | 0.0072 |
| VASP | r2scan+rvv10 | 600 | H24O12 | 7.701 | 18 | −189.29000 | −0.189 | 0.0077 |
| VASP | r2scan+rvv10 (spin) | 500 | H8O4 | 6.227 | 12 | −63.04217 |  | 0.1829 |
| VASP | r2scan+rvv10 | 600 | H8O4 | 6.064 | 12 | −63.09340 | 0.126 | 0.0226 |
| VASP | r2scan+rvv10 | 600 | H8O4 | 6.064 | 40 | −63.09294 | −0.169 | 0.0225 |
| VASP | r2scan+rvv10 (spin) | 500 | Al4O6 | 8.514 | 13 | −95.09788 |  | 0.0294 |
| VASP | r2scan+rvv10 | 600 | Al4O6 | 8.441 | 10 | −95.10422 | 0.030 | 0.0027 |
| VASP | r2scan+rvv10 | 600 | Al4O6 | 8.441 | 32 | −95.10554 | 0.064 | 0.0028 |
| VASP | r2scan+rvv10 (spin) | 500 | H4At2Mg1O2 | 19.728 | 12 | −157.30715 |  | 0.2908 |
| VASP | r2scan+rvv10 | 600 | H4At2Mg1O2 | 18.614 | 10 | −157.39450 | −0.034 | 0.0110 |
| VASP | r2scan+rvv10 | 600 | H4At2Mg1O2 | 18.614 | 47 | −157.39814 | −0.093 | 0.0096 |
| VASP | r2scan+rvv10 (spin) | 500 | Al2H2At8 | 54.326 | 6 | −496.30683 |  | 0.3497 |
| VASP | r2scan+rvv10 | 600 | Al2H2At8 | 43.996 | 4 | −496.62853 | 0.010 | 0.0206 |
| VASP | r2scan+rvv10 | 600 | Al2H2At8 | 43.821 | 5 | −496.68885 | 0.025 | 0.0281 |
| VASP | r2scan+rvv10 | 600 | Al2H2At8 | 43.821 | 20 | −496.71695 | −0.072 | 0.0406 |
| VASP | r2scan+rvv10 (spin) | 500 | Al2H6At12 | 41.161 | 5 | −745.72347 |  | 0.4132 |
| VASP | r2scan+rvv10 | 600 | Al2H6At12 | 36.676 | 4 | −746.08175 | −0.032 | 0.0891 |
| VASP | r2scan+rvv10 | 600 | Al2H6At12 | 36.353 | 5 | −746.12578 | −0.015 | 0.0271 |
| VASP | r2scan+rvv10 | 600 | Al2H6At12 | 36.353 | 18 | −746.13434 | −0.029 | 0.0349 |
| VASP | r2scan+rvv10 (spin) | 500 | Al4At4O4 | 23.983 | 8 | −310.33704 |  | 0.2306 |
| VASP | r2scan+rvv10 | 600 | Al4At4O4 | 23.502 | 8 | −310.36142 | 0.066 | 0.0171 |
| VASP | r2scan+rvv10 | 600 | Al4At4O4 | 23.502 | 24 | −310.37347 | 0.054 | 0.0216 |
| VASP | r2scan+rvv10 (spin) | 500 | Al2At8 | 58.104 | 6 | −490.18493 |  | 0.3506 |
| VASP | r2scan+rvv10 | 600 | Al2At8 | 48.184 | 6 | −490.63845 | 0.014 | 0.0679 |
| VASP | r2scan+rvv10 | 600 | Al2At8 | 47.830 | 6 | −490.68509 | −0.092 | 0.1047 |
| VASP | r2scan+rvv10 | 600 | Al2At8 | 47.318 | 6 | −490.72251 | 0.009 | 0.0306 |
| VASP | r2scan+rvv10 | 600 | Al2At8 | 47.318 | 26 | −490.73677 | 0.022 | 0.0370 |
| VASP | r2scan+rvv10 (spin) | 500 | At6Mg1 | 44.495 | 11 | −361.73996 |  | 0.2405 |
| VASP | r2scan+rvv10 | 600 | At6Mg1 | 42.954 | 11 | −361.82685 | 0.008 | 0.0141 |
| VASP | r2scan+rvv10 | 600 | At6Mg1 | 42.939 | 10 | −361.83722 | 0.037 | 0.0133 |
| VASP | r2scan+rvv10 | 600 | At6Mg1 | 42.939 | 38 | −361.82151 | 0.046 | 0.0399 |
| VASP | r2scan+rvv10 (spin) | 500 | Al2At8 | 54.654 | 7 | −490.25700 |  | 0.5180 |
| VASP | r2scan+rvv10 | 600 | Al2At8 | 47.920 | 6 | −490.64940 | −0.025 | 0.0744 |
| VASP | r2scan+rvv10 | 600 | Al2At8 | 47.664 | 6 | −490.69719 | −0.010 | 0.0377 |
| VASP | r2scan+rvv10 | 600 | Al2At8 | 47.596 | 6 | −490.70686 | 0.020 | 0.0355 |
| VASP | r2scan+rvv10 | 600 | Al2At8 | 47.596 | 26 | −490.72949 | 0.002 | 0.0455 |
